# A search for the first reaction for F1-1: SrLi2ThO4

Its self-consistent runs, the preliminary ones and those for corrections included. Energies and band edges depend on the cutoff and k-points, and different programs and functionals share no zero
| Program | Functional | Cutoff (eV) | Cell | Å³/atom | k-points | Energy (eV) | Pressure (GPa) | Largest force (eV/Å) |
| --- | --- | --- | --- | --- | --- | --- | --- | --- |
| VASP | r2scan+rvv10 (spin) | 500 | Li2O1 | 7.961 | 16 | −19.90133 |  | 0.0000 |
| VASP | r2scan+rvv10 | 600 | Li2O1 | 7.968 | 10 | −19.90801 | 0.002 | 0.0000 |
| VASP | r2scan+rvv10 | 600 | Li2O1 | 7.968 | 35 | −19.90823 | 0.003 | 0.0000 |
| VASP | r2scan+rvv10 (spin) | 500 | Sr1O1 | 17.213 | 10 | −31.40362 |  | 0.0000 |
| VASP | r2scan+rvv10 | 600 | Sr1O1 | 16.991 | 10 | −31.40399 | 0.029 | 0.0000 |
| VASP | r2scan+rvv10 | 600 | Sr1O1 | 16.991 | 29 | −31.40436 | 0.030 | 0.0000 |
| VASP | r2scan+rvv10 (spin) | 500 | Th1O2 | 14.642 | 10 | −97.56986 |  | 0.0000 |
| VASP | r2scan+rvv10 | 600 | Th1O2 | 14.566 | 8 | −97.57000 | 0.072 | 0.0000 |
| VASP | r2scan+rvv10 | 600 | Th1O2 | 14.566 | 22 | −97.57022 | 0.070 | 0.0000 |
| VASP | r2scan+rvv10 | 600 | C1O2 | 650.000 | 1 | −25.19197 | −0.000 | 0.0070 |
| VASP | r2scan+rvv10 | 600 | C1O2 | 650.000 | 1 | −25.19197 | −0.000 | 0.0072 |
| VASP | r2scan+rvv10 (spin) | 500 | C4O8 | 17.268 | 4 | −101.83379 |  | 0.3835 |
| VASP | r2scan+rvv10 | 600 | C4O8 | 13.412 | 4 | −102.13509 | −0.075 | 0.0238 |
| VASP | r2scan+rvv10 | 600 | C4O8 | 13.446 | 4 | −102.13466 | −0.008 | 0.0006 |
| VASP | r2scan+rvv10 | 600 | C4O8 | 13.446 | 15 | −102.13500 | −0.185 | 0.0004 |
| VASP | r2scan+rvv10 (spin) | 500 | C4O8 | 14.733 | 6 | −102.00402 |  | 0.3249 |
| VASP | r2scan+rvv10 | 600 | C4O8 | 13.441 | 4 | −102.13432 | −0.039 | 0.0099 |
| VASP | r2scan+rvv10 | 600 | C4O8 | 13.441 | 15 | −102.13514 | −0.208 | 0.0097 |
| VASP | r2scan+rvv10 (spin) | 500 | C2O4 | 14.759 | 18 | −50.96311 |  | 0.3321 |
| VASP | r2scan+rvv10 | 600 | C2O4 | 13.429 | 15 | −51.01568 | −0.078 | 0.0307 |
| VASP | r2scan+rvv10 | 600 | C2O4 | 13.429 | 60 | −51.01582 | −0.233 | 0.0301 |
| VASP | r2scan+rvv10 (spin) | 500 | Sr4C4O12 | 12.900 | 10 | −236.97039 |  | 0.2003 |
| VASP | r2scan+rvv10 | 600 | Sr4C4O12 | 12.672 | 8 | −237.03718 | 0.018 | 0.0064 |
| VASP | r2scan+rvv10 | 600 | Sr4C4O12 | 12.672 | 24 | −237.03838 | −0.061 | 0.0082 |
